# A search for the first reaction for S74: Li2Pb3XeO9

Its self-consistent runs, the preliminary ones and those for corrections included. Energies and band edges depend on the cutoff and k-points, and different programs and functionals share no zero
| Program | Functional | Cutoff (eV) | Cell | Å³/atom | k-points | Energy (eV) | Pressure (GPa) | Largest force (eV/Å) |
| --- | --- | --- | --- | --- | --- | --- | --- | --- |
| VASP | r2scan+rvv10 (spin) | 500 | O8 | 12.975 | 12 | −45.84282 |  | 0.6843 |
| VASP | r2scan+rvv10 (spin) | 600 | O8 | 16.455 | 12 | −46.56322 | 0.073 | 0.0369 |
| VASP | r2scan+rvv10 (spin) | 600 | O8 | 16.382 | 9 | −46.56355 | 0.006 | 0.0039 |
| VASP | r2scan+rvv10 | 500 | O8 | 16.382 | 9 | −40.87446 |  | 0.2175 |
| VASP | r2scan+rvv10 (spin) | 500 | O8 | 16.382 | 9 | −46.54379 |  | 0.1064 |
| VASP | r2scan+rvv10 (spin) | 500 | O8 | 16.382 | 9 | −46.54180 |  | 0.0977 |
| VASP | r2scan+rvv10 (spin) | 500 | O16 | 16.382 | 9 | −93.07050 |  | 0.0945 |
| VASP | r2scan+rvv10 (spin) | 500 | O16 | 16.382 | 10 | −93.08611 |  | 0.0901 |
| VASP | r2scan+rvv10 (spin) | 600 | O8 | 16.382 | 26 | −46.56329 | −0.103 | 0.0045 |
| VASP | r2scan+rvv10 (spin) | 500 | O8 | 12.975 | 24 | −45.84319 |  | 0.6848 |
| VASP | r2scan+rvv10 (spin) | 500 | O8 | 12.975 | 24 | −46.15198 |  | 0.6853 |
| VASP | r2scan+rvv10 (spin) | 500 | O16 | 12.975 | 22 | −92.15458 |  | 0.7489 |
| VASP | r2scan+rvv10 (spin) | 500 | Xe4 | 72.610 | 8 | −93.58586 |  | 0.0000 |
| VASP | r2scan+rvv10 | 600 | Xe4 | 57.810 | 4 | −93.69033 | −0.002 | 0.0000 |
| VASP | r2scan+rvv10 | 600 | Xe4 | 57.743 | 8 | −93.69119 | −0.000 | 0.0000 |
| VASP | r2scan+rvv10 | 600 | Xe4 | 57.743 | 16 | −93.69341 | −0.006 | 0.0000 |
| VASP | r2scan+rvv10 (spin) | 500 | Pb4O8 | 13.766 | 12 | −280.52126 |  | 0.0441 |
| VASP | r2scan+rvv10 | 600 | Pb4O8 | 13.588 | 16 | −280.52996 | −0.017 | 0.0040 |
| VASP | r2scan+rvv10 | 600 | Pb4O8 | 13.588 | 63 | −280.52738 | −0.107 | 0.0038 |
| VASP | r2scan+rvv10 (spin) | 500 | Li4Pb2O6 | 10.716 | 14 | −181.44897 |  | 0.0683 |
| VASP | r2scan+rvv10 | 600 | Li4Pb2O6 | 10.534 | 10 | −181.46928 | 0.095 | 0.0330 |
| VASP | r2scan+rvv10 | 600 | Li4Pb2O6 | 10.534 | 55 | −181.47523 | 0.113 | 0.0326 |
| VASP | r2scan+rvv10 | 600 | O1H2 | 650.000 | 1 | −15.06425 | −0.002 | 0.0013 |
| VASP | r2scan+rvv10 | 600 | O1H2 | 650.000 | 1 | −15.06426 | −0.002 | 0.0012 |
| VASP | r2scan+rvv10 (spin) | 500 | H24O12 | 7.553 | 6 | −189.25167 |  | 0.1471 |
| VASP | r2scan+rvv10 | 600 | H24O12 | 7.623 | 6 | −189.36404 | 0.038 | 0.0118 |
| VASP | r2scan+rvv10 | 600 | H24O12 | 7.623 | 16 | −189.36405 | −0.232 | 0.0119 |
| VASP | r2scan+rvv10 (spin) | 500 | H24O12 | 7.799 | 6 | −189.14530 |  | 0.1302 |
| VASP | r2scan+rvv10 | 600 | H24O12 | 7.701 | 6 | −189.29033 | 0.054 | 0.0072 |
| VASP | r2scan+rvv10 | 600 | H24O12 | 7.701 | 18 | −189.29000 | −0.189 | 0.0077 |
| VASP | r2scan+rvv10 (spin) | 500 | H8O4 | 6.227 | 12 | −63.04217 |  | 0.1829 |
| VASP | r2scan+rvv10 | 600 | H8O4 | 6.065 | 12 | −63.09342 | 0.128 | 0.0228 |
| VASP | r2scan+rvv10 | 600 | H8O4 | 6.065 | 40 | −63.09322 | −0.156 | 0.0229 |
| VASP | r2scan+rvv10 (spin) | 500 | Li4Pb2H12O12 | 9.059 | 10 | −276.94884 |  | 0.1982 |
| VASP | r2scan+rvv10 | 600 | Li4Pb2H12O12 | 8.761 | 6 | −277.08872 | 0.016 | 0.0205 |
| VASP | r2scan+rvv10 | 600 | Li4Pb2H12O12 | 8.761 | 30 | −277.09028 | −0.165 | 0.0202 |
